# Searches of neighbouring compositions: GdMnSbO5

DFT here is VASP in r²SCAN+rVV10. “The potential” is a learned interatomic potential.

Gd2MnSbO7, as DFT relaxed it:
P4322; a 7.310, b 7.310, c 10.184, α 90.0, β 90.0, γ 90.0
Gd 4b 0.755 0.500 0.750
Gd 4a 0.000 0.241 0.000
Mn 4a 0.000 0.237 0.500
Sb 4b 0.763 0.500 0.250
O 4c 0.252 0.252 0.125
O 8d 0.263 0.246 0.412
O 8d 0.965 0.560 0.127
O 4c 0.447 0.447 0.625
O 4c 0.961 0.961 0.125
Gd has 8 O at 2.22–2.68 Å; Mn has 6 O at 1.95–2.13 Å; Sb has 6 O at 1.95–2.03 Å.

The relaxation of Gd2MnSbO7 on the coarser k-mesh, printed by the script:
step   energy/eV  volume/Å³  force/(eV/Å)  pressure/GPa  cycles
   1  -773.68128    540.371        0.2892         1.601      62
   2  -773.73746    544.166        0.0369         0.026      36

VASP's OSZICAR for Gd2MnSbO7, on the final 3×3×3 k-mesh:
       N       E                     dE             d eps       ncg     rms          rms(c)
DAV:   1     0.111343798913E+05    0.11134E+05   -0.13425E+05 14832   0.930E+03
DAV:   2     0.393778729678E+04   -0.71966E+04   -0.56520E+04  8720   0.175E+03
DAV:   3     0.741367319233E+03   -0.31964E+04   -0.28028E+04  9288   0.608E+02
DAV:   4    -0.532209105276E+03   -0.12736E+04   -0.10930E+04 14648   0.479E+02
DAV:   5    -0.830021432197E+03   -0.29781E+03   -0.26923E+03 15232   0.352E+02
DAV:   6    -0.909807827294E+03   -0.79786E+02   -0.74835E+02 15360   0.221E+02    0.104E+03
DAV:   7    -0.754862404898E+03    0.15495E+03   -0.37921E+02 13776   0.179E+02    0.241E+02
DAV:   8    -0.767512792359E+03   -0.12650E+02   -0.15286E+02 15360   0.944E+01    0.217E+02
DAV:   9    -0.767513335456E+03   -0.54310E-03   -0.56993E+01 13920   0.973E+01    0.372E+01
DAV:  10    -0.772020607749E+03   -0.45073E+01   -0.45257E+01 15120   0.466E+01    0.731E+01
DAV:  11    -0.772988304400E+03   -0.96770E+00   -0.91110E+00 15352   0.278E+01    0.116E+02
DAV:  12    -0.773243134136E+03   -0.25483E+00   -0.27588E+00 15256   0.152E+01    0.146E+02
DAV:  13    -0.773548486866E+03   -0.30535E+00   -0.14479E+00 14664   0.150E+01    0.144E+02
DAV:  14    -0.773864355896E+03   -0.31587E+00   -0.12843E+00 15176   0.821E+00    0.146E+02
DAV:  15    -0.773938396077E+03   -0.74040E-01   -0.66209E-01 15024   0.684E+00    0.156E+02
DAV:  16    -0.773998989901E+03   -0.60594E-01   -0.44234E-01 15064   0.467E+00    0.173E+02
DAV:  17    -0.774044759757E+03   -0.45770E-01   -0.30250E-01 15360   0.440E+00    0.177E+02
DAV:  18    -0.774089410163E+03   -0.44650E-01   -0.20550E-01 15208   0.342E+00    0.181E+02
DAV:  19    -0.774128477978E+03   -0.39068E-01   -0.18349E-01 15168   0.313E+00    0.185E+02
DAV:  20    -0.774123214162E+03    0.52638E-02   -0.13145E-01 14792   0.279E+00    0.182E+02
DAV:  21    -0.774138675789E+03   -0.15462E-01   -0.10171E-01 15224   0.226E+00    0.184E+02
DAV:  22    -0.774141205901E+03   -0.25301E-02   -0.77904E-02 15232   0.210E+00    0.182E+02
DAV:  23    -0.774113222138E+03    0.27984E-01   -0.57413E-02 14192   0.193E+00    0.169E+02
DAV:  24    -0.774065835231E+03    0.47387E-01   -0.53679E-02 14568   0.182E+00    0.150E+02
DAV:  25    -0.774010590428E+03    0.55245E-01   -0.45607E-02 13640   0.208E+00    0.131E+02
DAV:  26    -0.773863835679E+03    0.14675E+00   -0.88482E-02 13176   0.446E+00    0.841E+01
DAV:  27    -0.773788474656E+03    0.75361E-01   -0.13208E-01 13800   0.392E+00    0.558E+01
DAV:  28    -0.773777388683E+03    0.11086E-01   -0.14069E-01 14792   0.228E+00    0.411E+01
DAV:  29    -0.773777368990E+03    0.19693E-04   -0.59766E-02 15088   0.161E+00    0.357E+01
DAV:  30    -0.773774232733E+03    0.31363E-02   -0.21942E-02 13560   0.122E+00    0.326E+01
DAV:  31    -0.773759532746E+03    0.14700E-01   -0.38431E-02 13016   0.215E+00    0.251E+01
DAV:  32    -0.773752858240E+03    0.66745E-02   -0.32911E-02 14144   0.170E+00    0.176E+01
DAV:  33    -0.773753002216E+03   -0.14398E-03   -0.35312E-02 15072   0.125E+00    0.830E+00
DAV:  34    -0.773754534448E+03   -0.15322E-02   -0.17539E-02 14192   0.943E-01    0.410E+00
DAV:  35    -0.773755542345E+03   -0.10079E-02   -0.10678E-02 15296   0.600E-01    0.213E+00
DAV:  36    -0.773756194771E+03   -0.65243E-03   -0.71903E-03 14688   0.550E-01    0.122E+00
DAV:  37    -0.773756722375E+03   -0.52760E-03   -0.64449E-03 14800   0.453E-01    0.690E-01
DAV:  38    -0.773757171694E+03   -0.44932E-03   -0.46877E-03 14184   0.407E-01    0.294E-01
DAV:  39    -0.773757585057E+03   -0.41336E-03   -0.41122E-03 14224   0.323E-01    0.424E-01
DAV:  40    -0.773757880839E+03   -0.29578E-03   -0.30809E-03 12440   0.300E-01    0.161E-01
DAV:  41    -0.773758125186E+03   -0.24435E-03   -0.25154E-03 11552   0.234E-01    0.767E-02
DAV:  42    -0.773758322857E+03   -0.19767E-03   -0.20441E-03 10912   0.215E-01    0.906E-02
DAV:  43    -0.773758482654E+03   -0.15980E-03   -0.16527E-03  9856   0.189E-01    0.766E-02
DAV:  44    -0.773758614297E+03   -0.13164E-03   -0.13580E-03  8976   0.166E-01    0.267E-02
DAV:  45    -0.773758722967E+03   -0.10867E-03   -0.11184E-03  8416   0.147E-01    0.165E-02
DAV:  46    -0.773758813143E+03   -0.90176E-04   -0.92166E-04  7800   0.132E-01    0.143E-02
DAV:  47    -0.773758888083E+03   -0.74940E-04   -0.76108E-04  7456   0.117E-01    0.115E-02
DAV:  48    -0.773758952561E+03   -0.64478E-04   -0.62611E-04  6600   0.106E-01    0.186E-02
DAV:  49    -0.773759003477E+03   -0.50916E-04   -0.52025E-04  6424   0.917E-02    0.289E-02
DAV:  50    -0.773759043819E+03   -0.40342E-04   -0.43026E-04  6048   0.892E-02    0.253E-02
DAV:  51    -0.773759077881E+03   -0.34062E-04   -0.35811E-04  5936   0.758E-02    0.210E-02
DAV:  52    -0.773759107191E+03   -0.29310E-04   -0.29621E-04  5688   0.766E-02    0.246E-02
DAV:  53    -0.773759131351E+03   -0.24161E-04   -0.24705E-04  5568   0.639E-02    0.248E-02
DAV:  54    -0.773759153564E+03   -0.22213E-04   -0.20716E-04  5544   0.661E-02    0.281E-02
DAV:  55    -0.773759168856E+03   -0.15292E-04   -0.17337E-04  5536   0.559E-02    0.239E-02
DAV:  56    -0.773759180079E+03   -0.11223E-04   -0.14437E-04  5472   0.604E-02    0.183E-02
DAV:  57    -0.773759189805E+03   -0.97255E-05   -0.12060E-04  5448   0.510E-02
   1 F= -.77375919E+03 E0= -.77375919E+03  d E =-.343452E-12  mag=    72.0000

GdMnSb2O7, as DFT relaxed it:
P1; a 7.402, b 7.424, c 12.495, α 106.5, β 90.8, γ 119.8
Gd 0.402 0.407 0.980
Gd 0.432 0.936 0.007
Gd 0.415 0.903 0.475
Gd 0.429 0.427 0.501
Mn 0.143 0.439 0.748
Mn 0.934 0.946 0.016
Mn 0.106 0.888 0.249
Mn 0.916 0.405 0.504
Sb 0.161 0.410 0.251
Sb 0.972 0.960 0.514
Sb 0.665 0.912 0.755
Sb 0.670 0.412 0.746
Sb 0.166 0.916 0.753
Sb 0.944 0.477 0.996
Sb 0.663 0.411 0.255
Sb 0.666 0.912 0.247
O 0.201 0.543 0.918
O 0.586 0.768 0.083
O 0.956 0.998 0.729
O 0.741 0.068 0.410
O 0.731 0.476 0.419
O 0.961 0.591 0.711
O 0.561 0.810 0.591
O 0.180 0.503 0.418
O 0.373 0.833 0.784
O 0.153 0.322 0.089
O 0.109 0.801 0.083
O 0.391 0.236 0.787
O 0.561 0.592 0.718
O 0.779 0.229 0.772
O 0.206 0.030 0.418
O 0.587 0.266 0.583
O 0.958 0.504 0.232
O 0.768 0.575 0.912
O 0.724 0.975 0.918
O 0.959 0.088 0.220
O 0.564 0.318 0.090
O 0.182 0.003 0.917
O 0.382 0.349 0.292
O 0.165 0.868 0.591
O 0.119 0.291 0.585
O 0.378 0.729 0.278
O 0.564 0.094 0.212
O 0.773 0.725 0.271
Gd has 7 or 8 O at 2.23–2.64 Å; Mn has 3 to 6 O at 1.98–2.47 Å; Sb has 3 or 6 O at 1.93–2.17 Å.

The relaxation of GdMnSb2O7 on the coarser k-mesh, printed by the script:
step   energy/eV  volume/Å³  force/(eV/Å)  pressure/GPa  cycles
   1  -687.44862    555.636        0.4153         2.308      59
   2  -687.53451    561.243         0.039         0.102      34

VASP's OSZICAR for GdMnSb2O7, on the final 4×4×2 k-mesh:
       N       E                     dE             d eps       ncg     rms          rms(c)
DAV:   1     0.107734601493E+05    0.10773E+05   -0.12064E+05 45135   0.127E+04
DAV:   2     0.395487734622E+04   -0.68186E+04   -0.56573E+04 39255   0.260E+03
DAV:   3     0.544884196546E+03   -0.34100E+04   -0.30922E+04 41820   0.793E+02
DAV:   4    -0.495344900313E+03   -0.10402E+04   -0.95951E+03 46650   0.515E+02
DAV:   5    -0.756481340252E+03   -0.26114E+03   -0.24594E+03 47700   0.418E+02
DAV:   6    -0.825094051217E+03   -0.68613E+02   -0.66267E+02 48000   0.228E+02    0.644E+02
DAV:   7    -0.679158657759E+03    0.14594E+03   -0.31369E+02 44430   0.189E+02    0.156E+02
DAV:   8    -0.684514379040E+03   -0.53557E+01   -0.11100E+02 48000   0.978E+01    0.132E+02
DAV:   9    -0.683279125583E+03    0.12353E+01   -0.51208E+01 44595   0.936E+01    0.346E+01
DAV:  10    -0.686528790782E+03   -0.32497E+01   -0.30126E+01 46905   0.434E+01    0.431E+01
DAV:  11    -0.687283257373E+03   -0.75447E+00   -0.63222E+00 48000   0.258E+01    0.645E+01
DAV:  12    -0.687297533098E+03   -0.14276E-01   -0.17524E+00 47655   0.144E+01    0.928E+01
DAV:  13    -0.687491821337E+03   -0.19429E+00   -0.73681E-01 44850   0.103E+01    0.116E+02
DAV:  14    -0.689660264663E+03   -0.21684E+01   -0.37871E+00 40290   0.285E+01    0.243E+02
DAV:  15    -0.688538277244E+03    0.11220E+01   -0.13566E+00 43845   0.141E+01    0.182E+02
DAV:  16    -0.687801403547E+03    0.73687E+00   -0.10443E+00 44370   0.111E+01    0.965E+01
DAV:  17    -0.687392344935E+03    0.40906E+00   -0.15968E+00 43740   0.154E+01    0.110E+01
DAV:  18    -0.687447560222E+03   -0.55215E-01   -0.79979E-01 47385   0.108E+01    0.527E+00
DAV:  19    -0.687479529293E+03   -0.31969E-01   -0.34397E-01 46530   0.665E+00    0.993E+00
DAV:  20    -0.687500438110E+03   -0.20909E-01   -0.36573E-01 46515   0.530E+00    0.640E+00
DAV:  21    -0.687516750683E+03   -0.16313E-01   -0.15182E-01 47940   0.266E+00    0.975E+00
DAV:  22    -0.687525218049E+03   -0.84674E-02   -0.81305E-02 47985   0.222E+00    0.123E+01
DAV:  23    -0.687525215009E+03    0.30403E-05   -0.60159E-02 44130   0.258E+00    0.624E+00
DAV:  24    -0.687530079187E+03   -0.48642E-02   -0.48134E-02 47970   0.203E+00    0.777E+00
DAV:  25    -0.687533051456E+03   -0.29723E-02   -0.34990E-02 47520   0.145E+00    0.333E+00
DAV:  26    -0.687535795616E+03   -0.27442E-02   -0.26396E-02 47640   0.121E+00    0.206E+00
DAV:  27    -0.687537790641E+03   -0.19950E-02   -0.20205E-02 47985   0.964E-01    0.142E+00
DAV:  28    -0.687538694141E+03   -0.90350E-03   -0.13817E-02 46650   0.102E+00    0.132E+00
DAV:  29    -0.687539570649E+03   -0.87651E-03   -0.11088E-02 47835   0.745E-01    0.103E+00
DAV:  30    -0.687540457780E+03   -0.88713E-03   -0.89555E-03 47790   0.674E-01    0.831E-01
DAV:  31    -0.687541019858E+03   -0.56208E-03   -0.61231E-03 47160   0.594E-01    0.991E-01
DAV:  32    -0.687541522048E+03   -0.50219E-03   -0.55326E-03 46980   0.497E-01    0.471E-01
DAV:  33    -0.687541900765E+03   -0.37872E-03   -0.43248E-03 47325   0.463E-01    0.187E-01
DAV:  34    -0.687542163159E+03   -0.26239E-03   -0.28741E-03 47640   0.394E-01    0.123E-01
DAV:  35    -0.687542351064E+03   -0.18790E-03   -0.20955E-03 45900   0.342E-01    0.547E-02
DAV:  36    -0.687542535733E+03   -0.18467E-03   -0.18905E-03 46995   0.287E-01    0.103E-01
DAV:  37    -0.687542678666E+03   -0.14293E-03   -0.14540E-03 45420   0.263E-01    0.488E-02
DAV:  38    -0.687542782263E+03   -0.10360E-03   -0.10331E-03 42000   0.218E-01    0.510E-02
DAV:  39    -0.687542864964E+03   -0.82700E-04   -0.83946E-04 40365   0.190E-01    0.346E-02
DAV:  40    -0.687542927528E+03   -0.62564E-04   -0.62678E-04 38115   0.174E-01    0.374E-02
DAV:  41    -0.687542972980E+03   -0.45452E-04   -0.45141E-04 35310   0.141E-01    0.419E-02
DAV:  42    -0.687543007796E+03   -0.34816E-04   -0.34761E-04 32910   0.123E-01    0.421E-02
DAV:  43    -0.687543031525E+03   -0.23729E-04   -0.23675E-04 30615   0.107E-01    0.407E-02
DAV:  44    -0.687543048149E+03   -0.16624E-04   -0.16525E-04 28245   0.848E-02    0.348E-02
DAV:  45    -0.687543059026E+03   -0.10877E-04   -0.11170E-04 25065   0.722E-02
   1 F= -.68754306E+03 E0= -.68754306E+03  d E =-.201148E-20  mag=    48.0000

Gd2Mn3Sb2O11, as DFT relaxed it:
P-1; a 6.287, b 7.366, c 11.419, α 71.7, β 78.1, γ 72.6
Gd 2i 0.087 0.428 0.845
Gd 2i 0.031 0.948 0.844
Mn 2i 0.718 0.245 0.407
Mn 2i 0.669 0.389 0.701
Mn 2i 0.287 0.248 0.605
Sb 1e 0.500 0.500 0.000
Sb 1d 0.500 0.000 0.000
Sb 2i 0.669 0.852 0.696
O 2i 0.016 0.731 0.267
O 2i 0.186 0.626 0.956
O 2i 0.350 0.452 0.676
O 2i 0.657 0.593 0.830
O 2i 0.519 0.712 0.067
O 2i 0.686 0.692 0.582
O 2i 0.806 0.927 0.045
O 2i 0.010 0.239 0.282
O 2i 0.341 0.933 0.697
O 2i 0.650 0.979 0.833
O 2i 0.679 0.113 0.586
Gd has 7 or 8 O at 2.26–2.66 Å; Mn has 3 to 5 O at 1.97–2.36 Å; Sb has 6 O at 1.95–2.05 Å.

The relaxation of Gd2Mn3Sb2O11 on the coarser k-mesh, printed by the script:
step   energy/eV  volume/Å³  force/(eV/Å)  pressure/GPa  cycles
   1   -571.2051    472.531        0.4385         1.537      49
   2  -571.27043    474.951        0.0542         0.298      34
   3  -571.26916    475.965        0.0627        -0.364      33
   4  -571.27072    475.403        0.0336        -0.125      31

VASP's OSZICAR for Gd2Mn3Sb2O11, on the final 4×4×2 k-mesh:
       N       E                     dE             d eps       ncg     rms          rms(c)
DAV:   1     0.102953914098E+05    0.10295E+05   -0.10801E+05 38224   0.105E+04
DAV:   2     0.375582936389E+04   -0.65396E+04   -0.53698E+04 25940   0.200E+03
DAV:   3     0.678260083487E+03   -0.30776E+04   -0.28007E+04 29688   0.757E+02
DAV:   4    -0.315487346361E+03   -0.99375E+03   -0.88238E+03 38768   0.533E+02
DAV:   5    -0.594287986481E+03   -0.27880E+03   -0.24923E+03 39896   0.411E+02
DAV:   6    -0.678955355633E+03   -0.84667E+02   -0.78227E+02 40224   0.257E+02    0.828E+02
DAV:   7    -0.558814582243E+03    0.12014E+03   -0.32688E+02 35912   0.196E+02    0.181E+02
DAV:   8    -0.567289753915E+03   -0.84752E+01   -0.13687E+02 40320   0.108E+02    0.158E+02
DAV:   9    -0.566983228766E+03    0.30653E+00   -0.53048E+01 39256   0.841E+01    0.385E+01
DAV:  10    -0.569977112330E+03   -0.29939E+01   -0.32579E+01 40072   0.502E+01    0.362E+01
DAV:  11    -0.570837257828E+03   -0.86015E+00   -0.74507E+00 40320   0.305E+01    0.586E+01
DAV:  12    -0.570957655645E+03   -0.12040E+00   -0.19760E+00 39072   0.171E+01    0.949E+01
DAV:  13    -0.571164342397E+03   -0.20669E+00   -0.93095E-01 39120   0.990E+00    0.138E+02
DAV:  14    -0.571706341011E+03   -0.54200E+00   -0.88337E-01 38104   0.103E+01    0.212E+02
DAV:  15    -0.571145816893E+03    0.56052E+00   -0.10984E+00 35724   0.178E+01    0.592E+01
DAV:  16    -0.571170097422E+03   -0.24281E-01   -0.10010E+00 39628   0.769E+00    0.140E+01
DAV:  17    -0.571216519406E+03   -0.46422E-01   -0.32803E-01 36548   0.644E+00    0.153E+01
DAV:  18    -0.571235967914E+03   -0.19449E-01   -0.19486E-01 38968   0.347E+00    0.188E+00
DAV:  19    -0.571246456497E+03   -0.10489E-01   -0.13317E-01 39880   0.280E+00    0.465E+00
DAV:  20    -0.571254183879E+03   -0.77274E-02   -0.77880E-02 40280   0.218E+00    0.445E+00
DAV:  21    -0.571259530210E+03   -0.53463E-02   -0.56562E-02 40320   0.200E+00    0.325E+00
DAV:  22    -0.571263929342E+03   -0.43991E-02   -0.49993E-02 40296   0.171E+00    0.585E-01
DAV:  23    -0.571267599537E+03   -0.36702E-02   -0.38016E-02 39988   0.168E+00    0.112E+00
DAV:  24    -0.571270566530E+03   -0.29670E-02   -0.29523E-02 40240   0.125E+00    0.139E+00
DAV:  25    -0.571272654958E+03   -0.20884E-02   -0.21578E-02 40128   0.126E+00    0.115E+00
DAV:  26    -0.571274221794E+03   -0.15668E-02   -0.16169E-02 40256   0.950E-01    0.403E-01
DAV:  27    -0.571275565261E+03   -0.13435E-02   -0.13520E-02 40252   0.939E-01    0.807E-02
DAV:  28    -0.571276601292E+03   -0.10360E-02   -0.10372E-02 40144   0.748E-01    0.145E-01
DAV:  29    -0.571277388107E+03   -0.78682E-03   -0.78177E-03 39712   0.715E-01    0.175E-01
DAV:  30    -0.571277947331E+03   -0.55922E-03   -0.56573E-03 39280   0.595E-01    0.110E-01
DAV:  31    -0.571278366949E+03   -0.41962E-03   -0.42106E-03 38232   0.543E-01    0.109E-01
DAV:  32    -0.571278706785E+03   -0.33984E-03   -0.34386E-03 38192   0.459E-01    0.159E-01
DAV:  33    -0.571278978376E+03   -0.27159E-03   -0.26993E-03 37432   0.422E-01    0.158E-01
DAV:  34    -0.571279186729E+03   -0.20835E-03   -0.20876E-03 36920   0.356E-01    0.121E-01
DAV:  35    -0.571279353571E+03   -0.16684E-03   -0.16425E-03 36632   0.328E-01    0.113E-01
DAV:  36    -0.571279485142E+03   -0.13157E-03   -0.12853E-03 35108   0.280E-01    0.124E-01
DAV:  37    -0.571279572627E+03   -0.87485E-04   -0.95330E-04 33744   0.251E-01    0.131E-01
DAV:  38    -0.571279648260E+03   -0.75633E-04   -0.77203E-04 30104   0.208E-01    0.114E-01
DAV:  39    -0.571279710102E+03   -0.61842E-04   -0.63197E-04 29012   0.189E-01    0.977E-02
DAV:  40    -0.571279754200E+03   -0.44098E-04   -0.47125E-04 28096   0.172E-01    0.692E-02
DAV:  41    -0.571279788425E+03   -0.34225E-04   -0.37533E-04 27584   0.144E-01    0.557E-02
DAV:  42    -0.571279816087E+03   -0.27662E-04   -0.29963E-04 24912   0.134E-01    0.510E-02
DAV:  43    -0.571279837203E+03   -0.21116E-04   -0.23699E-04 23648   0.117E-01    0.262E-02
DAV:  44    -0.571279855383E+03   -0.18180E-04   -0.18933E-04 22484   0.103E-01    0.215E-02
DAV:  45    -0.571279871455E+03   -0.16072E-04   -0.15964E-04 20772   0.864E-02    0.157E-02
DAV:  46    -0.571279884671E+03   -0.13216E-04   -0.13303E-04 19888   0.844E-02    0.151E-02
DAV:  47    -0.571279895859E+03   -0.11188E-04   -0.11201E-04 18596   0.720E-02    0.166E-02
DAV:  48    -0.571279906294E+03   -0.10436E-04   -0.10315E-04 17788   0.680E-02
   1 F= -.57127991E+03 E0= -.57127991E+03  d E =-.268461E-13  mag=    58.0000

GdMnSbO4, as DFT relaxed it:
P21/c; a 5.479, b 13.450, c 5.470, α 90.0, β 93.7, γ 90.0
Gd 4e 0.222 0.482 0.267
Mn 4e 0.269 0.182 0.239
Sb 4e 0.277 0.669 0.694
O 4e 0.999 0.609 0.457
O 4e 0.336 0.175 0.606
O 4e 0.208 0.551 0.889
O 4e 0.483 0.601 0.458
Gd has 7 O at 2.26–2.49 Å; Mn has 4 O at 2.01–2.10 Å; Sb has 4 O at 1.96–2.32 Å.

The relaxation of GdMnSbO4 on the coarser k-mesh, printed by the script:
step   energy/eV  volume/Å³  force/(eV/Å)  pressure/GPa  cycles
   1  -487.30386    403.436        0.5323         0.638      49
   2  -487.34959    402.252        0.0356        -0.071      28

VASP's OSZICAR for GdMnSbO4, on the final 4×4×2 k-mesh:
       N       E                     dE             d eps       ncg     rms          rms(c)
DAV:   1     0.764772090884E+04    0.76477E+04   -0.86767E+04 31488   0.110E+04
DAV:   2     0.280642942817E+04   -0.48413E+04   -0.39967E+04 24864   0.225E+03
DAV:   3     0.469703301068E+03   -0.23367E+04   -0.21240E+04 25744   0.752E+02
DAV:   4    -0.301395696259E+03   -0.77110E+03   -0.69060E+03 32192   0.506E+02
DAV:   5    -0.512577835324E+03   -0.21118E+03   -0.19361E+03 33016   0.410E+02
DAV:   6    -0.572711569677E+03   -0.60134E+02   -0.57155E+02 33248   0.247E+02    0.753E+02
DAV:   7    -0.476628837245E+03    0.96083E+02   -0.26265E+02 29600   0.195E+02    0.163E+02
DAV:   8    -0.483959351859E+03   -0.73305E+01   -0.10542E+02 33280   0.991E+01    0.144E+02
DAV:   9    -0.483936046700E+03    0.23305E-01   -0.42538E+01 30600   0.834E+01    0.198E+01
DAV:  10    -0.486439931301E+03   -0.25039E+01   -0.23481E+01 32400   0.444E+01    0.406E+01
DAV:  11    -0.486909072829E+03   -0.46914E+00   -0.47076E+00 33248   0.264E+01    0.792E+01
DAV:  12    -0.487004206465E+03   -0.95134E-01   -0.15068E+00 32568   0.145E+01    0.994E+01
DAV:  13    -0.487166198247E+03   -0.16199E+00   -0.95831E-01 33264   0.106E+01    0.770E+01
DAV:  14    -0.487282715533E+03   -0.11652E+00   -0.49642E-01 32688   0.669E+00    0.700E+01
DAV:  15    -0.487315580171E+03   -0.32865E-01   -0.32483E-01 33128   0.606E+00    0.672E+01
DAV:  16    -0.487323266266E+03   -0.76861E-02   -0.19658E-01 32968   0.420E+00    0.615E+01
DAV:  17    -0.487328359751E+03   -0.50935E-02   -0.15298E-01 31720   0.381E+00    0.507E+01
DAV:  18    -0.487331362117E+03   -0.30024E-02   -0.12425E-01 31648   0.323E+00    0.380E+01
DAV:  19    -0.487335624685E+03   -0.42626E-02   -0.99462E-02 33000   0.284E+00    0.315E+01
DAV:  20    -0.487336789873E+03   -0.11652E-02   -0.65793E-02 31672   0.252E+00    0.226E+01
DAV:  21    -0.487336910559E+03   -0.12069E-03   -0.53245E-02 31888   0.245E+00    0.114E+01
DAV:  22    -0.487340327312E+03   -0.34168E-02   -0.46975E-02 32344   0.203E+00    0.303E+00
DAV:  23    -0.487344080919E+03   -0.37536E-02   -0.36286E-02 32552   0.160E+00    0.222E-01
DAV:  24    -0.487346898988E+03   -0.28181E-02   -0.27555E-02 33200   0.133E+00    0.152E+00
DAV:  25    -0.487349356076E+03   -0.24571E-02   -0.24356E-02 33272   0.119E+00    0.110E+00
DAV:  26    -0.487351228780E+03   -0.18727E-02   -0.18918E-02 33280   0.103E+00    0.685E-01
DAV:  27    -0.487352477944E+03   -0.12492E-02   -0.12543E-02 33160   0.923E-01    0.588E-01
DAV:  28    -0.487353360892E+03   -0.88295E-03   -0.87957E-03 33232   0.736E-01    0.590E-01
DAV:  29    -0.487353926656E+03   -0.56576E-03   -0.59994E-03 32016   0.703E-01    0.128E-01
DAV:  30    -0.487354377677E+03   -0.45102E-03   -0.46765E-03 33000   0.532E-01    0.127E-01
DAV:  31    -0.487354734600E+03   -0.35692E-03   -0.36071E-03 32144   0.521E-01    0.337E-01
DAV:  32    -0.487355012722E+03   -0.27812E-03   -0.27755E-03 32128   0.413E-01    0.298E-01
DAV:  33    -0.487355213633E+03   -0.20091E-03   -0.20061E-03 30864   0.378E-01    0.138E-01
DAV:  34    -0.487355367519E+03   -0.15389E-03   -0.15887E-03 29680   0.309E-01    0.750E-02
DAV:  35    -0.487355486946E+03   -0.11943E-03   -0.12218E-03 28096   0.288E-01    0.716E-02
DAV:  36    -0.487355573592E+03   -0.86646E-04   -0.89151E-04 27088   0.235E-01    0.741E-02
DAV:  37    -0.487355638032E+03   -0.64440E-04   -0.67598E-04 26360   0.222E-01    0.457E-02
DAV:  38    -0.487355701798E+03   -0.63766E-04   -0.62280E-04 24032   0.179E-01    0.607E-02
DAV:  39    -0.487355748183E+03   -0.46386E-04   -0.46766E-04 22024   0.175E-01    0.619E-02
DAV:  40    -0.487355782883E+03   -0.34700E-04   -0.34947E-04 20608   0.131E-01    0.502E-02
DAV:  41    -0.487355808714E+03   -0.25831E-04   -0.26839E-04 19520   0.128E-01    0.436E-02
DAV:  42    -0.487355831725E+03   -0.23011E-04   -0.23468E-04 18288   0.993E-02    0.376E-02
DAV:  43    -0.487355848373E+03   -0.16648E-04   -0.16677E-04 17288   0.105E-01    0.377E-02
DAV:  44    -0.487355861529E+03   -0.13156E-04   -0.12884E-04 16200   0.732E-02    0.347E-02
DAV:  45    -0.487355870093E+03   -0.85637E-05   -0.88117E-05 15040   0.805E-02    0.335E-02
DAV:  46    -0.487355877599E+03   -0.75065E-05   -0.80160E-05 14472   0.564E-02
   1 F= -.48735588E+03 E0= -.48735588E+03  d E =-.769142E-18  mag=    48.0000

GdMnSbO6, as DFT relaxed it:
P312; a 5.082, b 5.082, c 4.945, α 90.0, β 90.0, γ 120.0
Gd 1a 0.000 0.000 0.000
Mn 1f 0.667 0.333 0.500
Sb 1d 0.333 0.667 0.500
O 6l 0.640 0.628 0.717
Gd has 6 O at 2.33 Å; Mn has 6 O at 1.90 Å; Sb has 6 O at 1.98 Å.

The relaxation of GdMnSbO6 on the coarser k-mesh, printed by the script:
step   energy/eV  volume/Å³  force/(eV/Å)  pressure/GPa  cycles
   1  -138.36486    111.209        0.0643        -0.726      24
   2   -138.3675    110.601        0.0042        -0.013      16

VASP's OSZICAR for GdMnSbO6, on the final 5×5×5 k-mesh:
       N       E                     dE             d eps       ncg     rms          rms(c)
DAV:   1     0.154783313385E+04    0.15478E+04   -0.38043E+04  7364   0.106E+04
DAV:   2     0.231883273245E+03   -0.13159E+04   -0.11973E+04  8360   0.193E+03
DAV:   3    -0.131393802690E+03   -0.36328E+03   -0.34195E+03  9112   0.594E+02
DAV:   4    -0.174305115424E+03   -0.42911E+02   -0.41777E+02  9076   0.191E+02
DAV:   5    -0.177386933440E+03   -0.30818E+01   -0.29887E+01  8920   0.437E+01
DAV:   6    -0.177768375977E+03   -0.38144E+00   -0.37377E+00  7712   0.142E+01    0.832E+01
DAV:   7    -0.137491667423E+03    0.40277E+02   -0.77847E+01  8120   0.147E+02    0.435E+01
DAV:   8    -0.138055663711E+03   -0.56400E+00   -0.10103E+01  9088   0.587E+01    0.550E+01
DAV:   9    -0.138264867400E+03   -0.20920E+00   -0.13884E+00  8552   0.151E+01    0.710E+01
DAV:  10    -0.138178593390E+03    0.86274E-01   -0.31328E+00  8648   0.557E+01    0.535E+01
DAV:  11    -0.138414546740E+03   -0.23595E+00   -0.15501E+00  8608   0.171E+01    0.391E+01
DAV:  12    -0.138415960022E+03   -0.14133E-02   -0.17322E-01  8584   0.489E+00    0.354E+01
DAV:  13    -0.138394955446E+03    0.21005E-01   -0.95478E-02  8472   0.361E+00    0.214E+01
DAV:  14    -0.138367852167E+03    0.27103E-01   -0.90894E-02  8688   0.528E+00    0.110E+01
DAV:  15    -0.138365323482E+03    0.25287E-02   -0.52968E-02  8644   0.294E+00    0.242E+00
DAV:  16    -0.138366409921E+03   -0.10864E-02   -0.12787E-02  7912   0.113E+00    0.530E-01
DAV:  17    -0.138366903140E+03   -0.49322E-03   -0.40577E-03  8584   0.684E-01    0.859E-01
DAV:  18    -0.138366923598E+03   -0.20459E-04   -0.22217E-03  8552   0.947E-01    0.408E-01
DAV:  19    -0.138366999963E+03   -0.76365E-04   -0.73649E-04  8568   0.263E-01    0.230E-01
DAV:  20    -0.138367032548E+03   -0.32585E-04   -0.31175E-04  7296   0.122E-01    0.534E-02
DAV:  21    -0.138367045519E+03   -0.12971E-04   -0.14635E-04  8012   0.110E-01    0.625E-02
DAV:  22    -0.138367050046E+03   -0.45268E-05   -0.62669E-05  6024   0.561E-02    0.181E-02
DAV:  23    -0.138367051490E+03   -0.14442E-05   -0.27029E-05  4624   0.438E-02    0.937E-03
DAV:  24    -0.138367051846E+03   -0.35534E-06   -0.95952E-06  4024   0.306E-02
   1 F= -.13836705E+03 E0= -.13836705E+03  d E =-.208556E-26  mag=    10.0000

GdSbO4, as DFT relaxed it:
P21/c; a 7.596, b 5.396, c 7.529, α 90.0, β 99.2, γ 90.0
Gd 4e 0.854 0.726 0.106
Sb 4e 0.663 0.230 0.305
O 4e 0.883 0.021 0.327
O 4e 0.668 0.374 0.059
O 4e 0.826 0.998 0.877
O 4e 0.435 0.092 0.806
Gd has 7 O at 2.25–2.59 Å; Sb has 6 O at 1.94–2.02 Å.

The relaxation of GdSbO4 on the coarser k-mesh, printed by the script:
step   energy/eV  volume/Å³  force/(eV/Å)  pressure/GPa  cycles
   1  -417.90515    307.165        0.0941        -0.829      37
   2  -417.91983    304.718        0.0154         0.041      20

VASP's OSZICAR for GdSbO4, on the final 4×3×3 k-mesh:
       N       E                     dE             d eps       ncg     rms          rms(c)
DAV:   1     0.482051954139E+04    0.48205E+04   -0.73696E+04 18318   0.122E+04
DAV:   2     0.173503037120E+04   -0.30855E+04   -0.25887E+04 15710   0.228E+03
DAV:   3     0.145549357683E+03   -0.15895E+04   -0.14070E+04 17578   0.681E+02
DAV:   4    -0.379693088157E+03   -0.52524E+03   -0.48662E+03 19148   0.433E+02
DAV:   5    -0.471982007313E+03   -0.92289E+02   -0.89791E+02 19072   0.261E+02
DAV:   6    -0.488932172548E+03   -0.16950E+02   -0.16621E+02 19378   0.117E+02    0.212E+02
DAV:   7    -0.418540920798E+03    0.70391E+02   -0.63393E+01 18328   0.137E+02    0.958E+01
DAV:   8    -0.417326870801E+03    0.12140E+01   -0.26698E+01 19440   0.539E+01    0.112E+02
DAV:   9    -0.418552342437E+03   -0.12255E+01   -0.59228E+00 18936   0.242E+01    0.162E+02
DAV:  10    -0.416891893489E+03    0.16604E+01   -0.19196E+01 18496   0.786E+01    0.797E+01
DAV:  11    -0.418009491194E+03   -0.11176E+01   -0.84397E+00 18960   0.179E+01    0.928E+01
DAV:  12    -0.417995836353E+03    0.13655E-01   -0.98142E-01 19392   0.746E+00    0.743E+01
DAV:  13    -0.417936594199E+03    0.59242E-01   -0.53043E-01 19328   0.492E+00    0.477E+01
DAV:  14    -0.417908109736E+03    0.28484E-01   -0.37829E-01 19368   0.405E+00    0.343E+01
DAV:  15    -0.417907271960E+03    0.83778E-03   -0.17335E-01 19088   0.182E+00    0.183E+01
DAV:  16    -0.417912478622E+03   -0.52067E-02   -0.85382E-02 19440   0.135E+00    0.126E+01
DAV:  17    -0.417914118863E+03   -0.16402E-02   -0.56504E-02 19408   0.913E-01    0.534E+00
DAV:  18    -0.417916733951E+03   -0.26151E-02   -0.37936E-02 19048   0.893E-01    0.115E+00
DAV:  19    -0.417918924615E+03   -0.21907E-02   -0.21763E-02 19440   0.506E-01    0.131E+00
DAV:  20    -0.417920338605E+03   -0.14140E-02   -0.14157E-02 19440   0.493E-01    0.951E-01
DAV:  21    -0.417921283666E+03   -0.94506E-03   -0.94678E-03 19440   0.327E-01    0.784E-01
DAV:  22    -0.417921919203E+03   -0.63554E-03   -0.63637E-03 19440   0.308E-01    0.419E-01
DAV:  23    -0.417922340949E+03   -0.42175E-03   -0.42656E-03 19440   0.177E-01    0.311E-01
DAV:  24    -0.417922623557E+03   -0.28261E-03   -0.28894E-03 19224   0.190E-01    0.295E-02
DAV:  25    -0.417922811894E+03   -0.18834E-03   -0.19594E-03 18864   0.124E-01    0.101E-01
DAV:  26    -0.417922944250E+03   -0.13236E-03   -0.13248E-03 18312   0.121E-01    0.364E-02
DAV:  27    -0.417923034645E+03   -0.90396E-04   -0.91550E-04 18168   0.814E-02    0.217E-02
DAV:  28    -0.417923095728E+03   -0.61083E-04   -0.61694E-04 16128   0.807E-02    0.324E-02
DAV:  29    -0.417923138501E+03   -0.42773E-04   -0.42027E-04 14528   0.608E-02    0.256E-02
DAV:  30    -0.417923162768E+03   -0.24267E-04   -0.26364E-04 10848   0.603E-02    0.336E-02
DAV:  31    -0.417923179635E+03   -0.16867E-04   -0.17737E-04  9872   0.508E-02    0.339E-02
DAV:  32    -0.417923191361E+03   -0.11727E-04   -0.11932E-04  8480   0.439E-02    0.306E-02
DAV:  33    -0.417923199454E+03   -0.80923E-05   -0.82734E-05  7944   0.427E-02    0.222E-02
DAV:  34    -0.417923204428E+03   -0.49743E-05   -0.57463E-05  7560   0.376E-02
   1 F= -.41792320E+03 E0= -.41792320E+03  d E =-.802340E-40  mag=    28.0000

GdMn2O5, as DFT relaxed it:
Pbam; a 7.306, b 8.519, c 5.686, α 90.0, β 90.0, γ 90.0
Gd 4g 0.862 0.828 0.000
Mn 4f 0.000 0.500 0.745
Mn 4h 0.588 0.650 0.500
O 4g 0.339 0.945 0.000
O 4e 0.000 0.000 0.726
O 4h 0.153 0.435 0.500
O 8i 0.603 0.794 0.753
Gd has 8 O at 2.34–2.48 Å; Mn has 5 or 6 O at 1.87–2.02 Å.

The relaxation of GdMn2O5 on the coarser k-mesh, printed by the script:
step   energy/eV  volume/Å³  force/(eV/Å)  pressure/GPa  cycles
   1  -493.11797    356.851          0.14        -1.503      32
   2  -493.13798     353.85        0.0105        -0.019      24

VASP's OSZICAR for GdMn2O5, on the final 4×3×3 k-mesh:
       N       E                     dE             d eps       ncg     rms          rms(c)
DAV:   1     0.899206748685E+04    0.89921E+04   -0.12268E+05 12848   0.277E+03
DAV:   2     0.192741651400E+04   -0.70647E+04   -0.63939E+04 13512   0.111E+03
DAV:   3    -0.289607366743E+02   -0.19564E+04   -0.17297E+04 17024   0.614E+02
DAV:   4    -0.545359945412E+03   -0.51640E+03   -0.44130E+03 21616   0.400E+02
DAV:   5    -0.646830049233E+03   -0.10147E+03   -0.91349E+02 19768   0.264E+02
DAV:   6    -0.664417395619E+03   -0.17587E+02   -0.16739E+02 21448   0.949E+01    0.291E+02
DAV:   7    -0.493628335545E+03    0.17079E+03   -0.16957E+02 19584   0.142E+02    0.115E+02
DAV:   8    -0.490709971688E+03    0.29184E+01   -0.48309E+01 21688   0.557E+01    0.111E+02
DAV:   9    -0.492179721878E+03   -0.14698E+01   -0.67973E+00 21592   0.187E+01    0.113E+02
DAV:  10    -0.490824188722E+03    0.13555E+01   -0.32173E+00 20272   0.194E+01    0.262E+02
DAV:  11    -0.492774634173E+03   -0.19504E+01   -0.11647E+01 19920   0.299E+01    0.363E+01
DAV:  12    -0.493022280909E+03   -0.24765E+00   -0.18626E+00 19616   0.173E+01    0.250E+01
DAV:  13    -0.493091811405E+03   -0.69530E-01   -0.58188E-01 20496   0.694E+00    0.820E+00
DAV:  14    -0.493113096933E+03   -0.21286E-01   -0.17049E-01 22264   0.189E+00    0.874E+00
DAV:  15    -0.493129922140E+03   -0.16825E-01   -0.84551E-02 22096   0.124E+00    0.504E+00
DAV:  16    -0.493132562049E+03   -0.26399E-02   -0.58934E-02 22128   0.160E+00    0.272E+00
DAV:  17    -0.493136188742E+03   -0.36267E-02   -0.32406E-02 22256   0.758E-01    0.121E+00
DAV:  18    -0.493138239131E+03   -0.20504E-02   -0.19407E-02 22160   0.563E-01    0.369E-01
DAV:  19    -0.493139580625E+03   -0.13415E-02   -0.11688E-02 22208   0.405E-01    0.366E-01
DAV:  20    -0.493140365908E+03   -0.78528E-03   -0.70608E-03 22224   0.290E-01    0.749E-01
DAV:  21    -0.493140800659E+03   -0.43475E-03   -0.43534E-03 22232   0.217E-01    0.452E-01
DAV:  22    -0.493141079219E+03   -0.27856E-03   -0.27536E-03 22256   0.163E-01    0.276E-01
DAV:  23    -0.493141253596E+03   -0.17438E-03   -0.17462E-03 22160   0.133E-01    0.101E-01
DAV:  24    -0.493141360260E+03   -0.10666E-03   -0.11083E-03 21712   0.100E-01    0.731E-02
DAV:  25    -0.493141426415E+03   -0.66155E-04   -0.70731E-04 19680   0.791E-02    0.208E-02
DAV:  26    -0.493141470349E+03   -0.43934E-04   -0.44631E-04 17824   0.586E-02    0.182E-02
DAV:  27    -0.493141498666E+03   -0.28317E-04   -0.27869E-04 15240   0.509E-02    0.138E-02
DAV:  28    -0.493141516013E+03   -0.17347E-04   -0.17010E-04 12200   0.414E-02    0.742E-03
DAV:  29    -0.493141526892E+03   -0.10880E-04   -0.10644E-04 10408   0.352E-02    0.397E-03
DAV:  30    -0.493141533816E+03   -0.69232E-05   -0.68206E-05  8880   0.309E-02
   1 F= -.49314153E+03 E0= -.49314153E+03  d E =-.224801E-41  mag=    56.0000

Gd3SbO7, as DFT relaxed it:
Cmcm; a 7.479, b 10.612, c 7.541, α 90.0, β 90.0, γ 90.0
Gd 4b 0.500 0.000 0.500
Gd 8g 0.766 0.234 0.750
Sb 4a 0.000 0.000 0.500
O 16h 0.805 0.124 0.470
O 4c 0.500 0.566 0.750
O 4c 0.500 0.130 0.750
O 4c 0.500 0.864 0.750
Gd has 7 or 8 O at 2.23–2.64 Å; Sb has 6 O at 1.97–2.01 Å.

The relaxation of Gd3SbO7 on the coarser k-mesh, printed by the script:
step   energy/eV  volume/Å³  force/(eV/Å)  pressure/GPa  cycles
   1  -443.87269    301.473        0.0567        -1.086      26
   2  -443.87957    299.271        0.0078         0.005      17

VASP's OSZICAR for Gd3SbO7, on the final 4×4×3 k-mesh:
       N       E                     dE             d eps       ncg     rms          rms(c)
DAV:   1     0.403654571743E+04    0.40365E+04   -0.84351E+04 16832   0.860E+03
DAV:   2     0.118703816625E+04   -0.28495E+04   -0.22947E+04 15094   0.148E+03
DAV:   3    -0.157618751066E+03   -0.13447E+04   -0.11716E+04 16848   0.519E+02
DAV:   4    -0.481064090576E+03   -0.32345E+03   -0.30752E+03 18492   0.286E+02
DAV:   5    -0.507945061647E+03   -0.26881E+02   -0.26353E+02 18984   0.861E+01
DAV:   6    -0.509668257318E+03   -0.17232E+01   -0.16950E+01 18912   0.201E+01    0.164E+02
DAV:   7    -0.441786670213E+03    0.67882E+02   -0.65250E+01 15024   0.963E+01    0.101E+02
DAV:   8    -0.442748081269E+03   -0.96141E+00   -0.34778E+01 18712   0.525E+01    0.149E+02
DAV:   9    -0.443163846798E+03   -0.41577E+00   -0.52868E+00 17728   0.180E+01    0.206E+02
DAV:  10    -0.443654724557E+03   -0.49088E+00   -0.12484E+01 16896   0.511E+01    0.133E+02
DAV:  11    -0.444043842301E+03   -0.38912E+00   -0.37156E+00 17688   0.137E+01    0.117E+02
DAV:  12    -0.443947428198E+03    0.96414E-01   -0.57901E-01 18080   0.856E+00    0.653E+01
DAV:  13    -0.443896424482E+03    0.51004E-01   -0.38255E-01 18304   0.459E+00    0.417E+01
DAV:  14    -0.443896361258E+03    0.63224E-04   -0.16343E-01 18744   0.216E+00    0.317E+01
DAV:  15    -0.443888963601E+03    0.73977E-02   -0.44825E-02 18176   0.182E+00    0.143E+01
DAV:  16    -0.443889851074E+03   -0.88747E-03   -0.30404E-02 18864   0.942E-01    0.621E+00
DAV:  17    -0.443889443626E+03    0.40745E-03   -0.10245E-02 18120   0.104E+00    0.699E-01
DAV:  18    -0.443889957493E+03   -0.51387E-03   -0.73635E-03 18688   0.445E-01    0.288E+00
DAV:  19    -0.443890179746E+03   -0.22225E-03   -0.25432E-03 18720   0.234E-01    0.189E+00
DAV:  20    -0.443890299464E+03   -0.11972E-03   -0.10992E-03 18760   0.170E-01    0.198E+00
DAV:  21    -0.443890319751E+03   -0.20287E-04   -0.53245E-04 18624   0.115E-01    0.154E+00
DAV:  22    -0.443890332208E+03   -0.12457E-04   -0.25314E-04 17744   0.680E-02    0.103E+00
DAV:  23    -0.443890325187E+03    0.70211E-05   -0.10725E-04 15120   0.744E-02    0.424E-01
DAV:  24    -0.443890328508E+03   -0.33215E-05   -0.61206E-05 12656   0.504E-02
   1 F= -.44389033E+03 E0= -.44389033E+03  d E =-.747468E-12  mag=    42.0000

MnSb2O6, as DFT relaxed it:
P321; a 8.825, b 8.825, c 4.705, α 90.0, β 90.0, γ 120.0
Mn 3e 0.368 0.368 0.000
Sb 1a 0.000 0.000 0.000
Sb 2d 0.667 0.333 0.494
Sb 3f 0.695 0.695 0.500
O 6g 0.776 0.555 0.721
O 6g 0.529 0.117 0.269
O 6g 0.111 0.214 0.763
Mn has 6 O at 2.11–2.27 Å; Sb has 6 O at 1.98–2.03 Å.

The relaxation of MnSb2O6 on the coarser k-mesh, printed by the script:
step   energy/eV  volume/Å³  force/(eV/Å)  pressure/GPa  cycles
   1   -350.6972    318.728        0.0888        -0.437      24
   2  -350.70247    317.334        0.0122        -0.031      17

VASP's OSZICAR for MnSb2O6, on the final 5×3×3 k-mesh:
       N       E                     dE             d eps       ncg     rms          rms(c)
DAV:   1     0.833024506420E+04    0.83302E+04   -0.49373E+04 11472   0.157E+04
DAV:   2     0.347936966276E+04   -0.48509E+04   -0.41209E+04  9804   0.276E+03
DAV:   3     0.794814846583E+03   -0.26846E+04   -0.25052E+04 10700   0.965E+02
DAV:   4    -0.476005118090E+02   -0.84242E+03   -0.76697E+03 13208   0.736E+02
DAV:   5    -0.319171410186E+03   -0.27157E+03   -0.25111E+03 13504   0.586E+02
DAV:   6    -0.408831220217E+03   -0.89660E+02   -0.84574E+02 13628   0.347E+02    0.750E+01
DAV:   7    -0.343163172783E+03    0.65668E+02   -0.31451E+02 13136   0.243E+02    0.477E+01
DAV:   8    -0.348056603418E+03   -0.48934E+01   -0.10603E+02 13728   0.137E+02    0.361E+01
DAV:   9    -0.348472585227E+03   -0.41598E+00   -0.65710E+01 13728   0.149E+02    0.147E+01
DAV:  10    -0.350045693288E+03   -0.15731E+01   -0.23966E+01 13688   0.829E+01    0.164E+01
DAV:  11    -0.350830513129E+03   -0.78482E+00   -0.62641E+00 13712   0.331E+01    0.150E+01
DAV:  12    -0.350566396976E+03    0.26412E+00   -0.45208E+00 13564   0.465E+01    0.460E+00
DAV:  13    -0.350814869648E+03   -0.24847E+00   -0.19491E+00 13728   0.150E+01    0.269E+00
DAV:  14    -0.350737723951E+03    0.77146E-01   -0.31974E-01 13648   0.118E+01    0.186E+00
DAV:  15    -0.350715949350E+03    0.21775E-01   -0.12636E-01 13708   0.549E+00    0.153E+00
DAV:  16    -0.350725363943E+03   -0.94146E-02   -0.34635E-02 13024   0.336E+00    0.858E-01
DAV:  17    -0.350719496886E+03    0.58671E-02   -0.25186E-02 13608   0.296E+00    0.437E-01
DAV:  18    -0.350719528267E+03   -0.31382E-04   -0.71651E-03 12296   0.158E+00    0.326E-01
DAV:  19    -0.350719225488E+03    0.30278E-03   -0.50342E-03 13596   0.834E-01    0.195E-01
DAV:  20    -0.350719285638E+03   -0.60150E-04   -0.10518E-03 13368   0.503E-01    0.175E-01
DAV:  21    -0.350719253749E+03    0.31890E-04   -0.32511E-04 12504   0.243E-01    0.145E-01
DAV:  22    -0.350719322896E+03   -0.69148E-04   -0.11044E-04 10664   0.303E-01    0.117E-01
DAV:  23    -0.350719223038E+03    0.99859E-04   -0.10986E-04  8952   0.284E-01    0.953E-02
DAV:  24    -0.350719225284E+03   -0.22458E-05   -0.16451E-04 10264   0.133E-01    0.496E-02
DAV:  25    -0.350719221776E+03    0.35079E-05   -0.12361E-05  5984   0.683E-02
   1 F= -.35071922E+03 E0= -.35071922E+03  d E =-.219995E-06  mag=    15.0003

Sb2O3, as DFT relaxed it:
Fd-3m (origin choice 1); a 11.103, b 11.103, c 11.103, α 90.0, β 90.0, γ 90.0
Sb 32e 0.134 0.366 0.134
O 48f 0.312 0.000 0.500
Sb has 3 O at 1.99 Å.

The relaxation of Sb2O3 on the coarser k-mesh, printed by the script:
step   energy/eV  volume/Å³  force/(eV/Å)  pressure/GPa  cycles
   1  -300.32886    376.588        0.0124         -1.72      21
   2  -300.39897    369.106        0.0054        -1.445      11
   3  -300.51516    350.725        0.0081        -0.575      14
   4  -300.52911     339.68        0.0449         0.238      11
   5  -300.53051    342.171        0.0068        -0.036      15

VASP's OSZICAR for Sb2O3, on the final 4×4×4 k-mesh:
       N       E                     dE             d eps       ncg     rms          rms(c)
DAV:   1    -0.300501609717E+03   -0.30050E+03   -0.40531E+00  3560   0.261E+01    0.207E+00
DAV:   2    -0.300522846375E+03   -0.21237E-01   -0.54190E-01  3784   0.100E+01    0.116E+00
DAV:   3    -0.300531350282E+03   -0.85039E-02   -0.10159E-01  3968   0.378E+00    0.653E-01
DAV:   4    -0.300531763893E+03   -0.41361E-03   -0.10770E-02  3672   0.212E+00    0.465E-01
DAV:   5    -0.300532164536E+03   -0.40064E-03   -0.29853E-03  3896   0.113E+00    0.979E-02
DAV:   6    -0.300532042489E+03    0.12205E-03   -0.63137E-04  3576   0.672E-01    0.950E-02
DAV:   7    -0.300532010890E+03    0.31598E-04   -0.15024E-04  3048   0.150E-01    0.660E-03
DAV:   8    -0.300532010975E+03   -0.84874E-07   -0.68610E-06  1640   0.659E-02
   1 F= -.30053201E+03 E0= -.30053201E+03  d E =-.147492E-16

MnSb2O4, as DFT relaxed it:
P42/mbc; a 8.644, b 8.644, c 6.002, α 90.0, β 90.0, γ 90.0
Mn 4d 0.500 0.000 0.750
Sb 8h 0.822 0.834 0.000
O 8h 0.854 0.403 0.500
O 8g 0.679 0.179 0.750
Mn has 6 O at 2.14–2.18 Å; Sb has 3 O at 1.95–2.01 Å.

The relaxation of MnSb2O4 on the coarser k-mesh, printed by the script:
step   energy/eV  volume/Å³  force/(eV/Å)  pressure/GPa  cycles
   1   -403.9867    453.527        0.1371        -0.151      32
   2  -403.98943    444.516        0.1254         0.809      17
   3  -404.00049    448.514         0.011         0.102      17

VASP's OSZICAR for MnSb2O4, on the final 4×3×3 k-mesh:
       N       E                     dE             d eps       ncg     rms          rms(c)
DAV:   1     0.989785756586E+04    0.98979E+04   -0.45576E+04  9904   0.159E+04
DAV:   2     0.424515440177E+04   -0.56527E+04   -0.47361E+04  8296   0.290E+03
DAV:   3     0.112621820789E+04   -0.31189E+04   -0.29205E+04  9496   0.967E+02
DAV:   4     0.650362377356E+02   -0.10612E+04   -0.98205E+03 12336   0.813E+02
DAV:   5    -0.299726844710E+03   -0.36476E+03   -0.33089E+03 12440   0.625E+02
DAV:   6    -0.435330595733E+03   -0.13560E+03   -0.12667E+03 12560   0.400E+02    0.557E+01
DAV:   7    -0.391731459151E+03    0.43599E+02   -0.51020E+02 12336   0.263E+02    0.308E+01
DAV:   8    -0.402845472209E+03   -0.11114E+02   -0.17507E+02 12672   0.156E+02    0.240E+01
DAV:   9    -0.400716589249E+03    0.21289E+01   -0.88072E+01 12576   0.151E+02    0.130E+01
DAV:  10    -0.403003592642E+03   -0.22870E+01   -0.33993E+01 12672   0.861E+01    0.112E+01
DAV:  11    -0.404029873604E+03   -0.10263E+01   -0.93917E+00 12672   0.369E+01    0.125E+01
DAV:  12    -0.405390430301E+03   -0.13606E+01   -0.39978E+00 12664   0.236E+01    0.162E+01
DAV:  13    -0.404399121309E+03    0.99131E+00   -0.14748E+01 10656   0.732E+01    0.755E+00
DAV:  14    -0.405181390169E+03   -0.78227E+00   -0.57311E+00 12528   0.280E+01    0.927E+00
DAV:  15    -0.404508781869E+03    0.67261E+00   -0.61220E-01 12056   0.151E+01    0.679E+00
DAV:  16    -0.404187620110E+03    0.32116E+00   -0.52981E-01 12640   0.856E+00    0.423E+00
DAV:  17    -0.404139489924E+03    0.48130E-01   -0.17190E-01 12672   0.551E+00    0.323E+00
DAV:  18    -0.404028052772E+03    0.11144E+00   -0.31867E-01 10976   0.802E+00    0.116E+00
DAV:  19    -0.404037023973E+03   -0.89712E-02   -0.77561E-02 11880   0.391E+00    0.101E+00
DAV:  20    -0.404036238564E+03    0.78541E-03   -0.24747E-02 12392   0.169E+00    0.708E-01
DAV:  21    -0.404040115946E+03   -0.38774E-02   -0.48322E-03 12040   0.126E+00    0.862E-01
DAV:  22    -0.404044479292E+03   -0.43633E-02   -0.30806E-03 10944   0.567E-01    0.103E+00
DAV:  23    -0.404036682497E+03    0.77968E-02   -0.72881E-03 11064   0.176E+00    0.673E-01
DAV:  24    -0.404035269742E+03    0.14128E-02   -0.50319E-03 12128   0.759E-01    0.401E-01
DAV:  25    -0.404035067497E+03    0.20224E-03   -0.65656E-04 10464   0.315E-01    0.362E-01
DAV:  26    -0.404034307270E+03    0.76023E-03   -0.17245E-03 11056   0.499E-01    0.188E-01
DAV:  27    -0.404034199835E+03    0.10743E-03   -0.59828E-04  9048   0.347E-01    0.103E-01
DAV:  28    -0.404034200081E+03   -0.24609E-06   -0.37981E-04  9416   0.141E-01    0.553E-02
DAV:  29    -0.404034215788E+03   -0.15707E-04   -0.23510E-05  5904   0.100E-01    0.674E-02
DAV:  30    -0.404034202482E+03    0.13306E-04   -0.10977E-05  4544   0.102E-01    0.454E-02
DAV:  31    -0.404034199684E+03    0.27981E-05   -0.53538E-05  6048   0.115E-01
   1 F= -.40403420E+03 E0= -.40403420E+03  d E =-.103890E-24  mag=    20.0000

Sb, as DFT relaxed it:
R-3m; a 4.335, b 4.335, c 11.390, α 90.0, β 90.0, γ 120.0
Sb 6c 0.000 0.000 0.733
Sb has 6 neighbours at 2.92–3.39 Å.

The relaxation of Sb on the coarser k-mesh, printed by the script:
step  energy/eV  volume/Å³  force/(eV/Å)  pressure/GPa  cycles
   1  -50.66939     62.534        0.0148        -0.148      10
   2  -50.66781      61.29        0.0093         0.607       9
   3  -50.66974     62.091        0.0198         0.028      12
   4  -50.65964     62.091         0.086        -0.042      10
   5  -50.65835     60.854        0.0974         0.698       9
   6  -50.66031     61.625        0.0182         0.096      10
   7  -50.66063     61.627        0.0001         0.216       9
   8  -50.66037     61.971        0.0112        -0.228      13
   9  -50.66061     61.793        0.0006        -0.081      10

VASP's OSZICAR for Sb, on the final 9×11×9 k-mesh:
       N       E                     dE             d eps       ncg     rms          rms(c)
DAV:   1    -0.506499538968E+02   -0.50650E+02   -0.65501E-01 42592   0.145E+01    0.455E-01
DAV:   2    -0.506576955317E+02   -0.77416E-02   -0.40188E-02 48004   0.233E+00    0.373E-01
DAV:   3    -0.506608792523E+02   -0.31837E-02   -0.51320E-03 41968   0.767E-01    0.607E-02
DAV:   4    -0.506609695945E+02   -0.90342E-04   -0.61063E-04 47436   0.323E-01    0.391E-02
DAV:   5    -0.506609646688E+02    0.49257E-05   -0.87728E-05 46544   0.212E-01    0.787E-03
DAV:   6    -0.506609698460E+02   -0.51772E-05   -0.42583E-06 26908   0.513E-02    0.584E-03
DAV:   7    -0.506609672440E+02    0.26021E-05   -0.16562E-06 25856   0.246E-02    0.181E-03
DAV:   8    -0.506609682030E+02   -0.95900E-06   -0.29471E-07 19844   0.289E-02    0.779E-04
DAV:   9    -0.506609681140E+02    0.89007E-07   -0.18921E-07 18804   0.111E-02
   1 F= -.50660968E+02 E0= -.50660613E+02  d E =-.710953E-03

Gd2Mn3Sb3O14, as DFT relaxed it:
C2/m; a 12.204, b 7.286, c 7.215, α 90.0, β 124.1, γ 90.0
Gd 4f 0.750 0.750 0.500
Mn 2c 0.000 0.000 0.500
Mn 2a 0.000 0.000 0.000
Mn 2b 0.000 0.500 0.000
Sb 4e 0.250 0.750 0.000
Sb 2d 0.000 0.500 0.500
O 4i 0.389 0.500 0.636
O 4i 0.673 0.500 0.939
O 4i 0.091 0.500 0.353
O 8j 0.872 0.305 0.914
O 8j 0.877 0.706 0.324
Gd has 8 O at 2.30–2.52 Å; Mn has 2 to 8 O at 1.94–2.58 Å; Sb has 6 O at 1.92–2.00 Å.

The relaxation of Gd2Mn3Sb3O14 on the coarser k-mesh, printed by the script:
step   energy/eV  volume/Å³  force/(eV/Å)  pressure/GPa  cycles
   1    -336.184    266.374        0.1963        -0.347      44
   2  -336.21489    265.675        0.0375        -0.004      18

VASP's OSZICAR for Gd2Mn3Sb3O14, on the final 4×4×4 k-mesh:
       N       E                     dE             d eps       ncg     rms          rms(c)
DAV:   1     0.522207854199E+04    0.52221E+04   -0.72026E+04 26692   0.117E+04
DAV:   2     0.174321853571E+04   -0.34789E+04   -0.29825E+04 23608   0.229E+03
DAV:   3     0.162900797753E+03   -0.15803E+04   -0.14534E+04 25162   0.804E+02
DAV:   4    -0.284415113693E+03   -0.44732E+03   -0.41298E+03 27518   0.504E+02
DAV:   5    -0.388182899053E+03   -0.10377E+03   -0.96732E+02 27858   0.372E+02
DAV:   6    -0.416505967127E+03   -0.28323E+02   -0.27117E+02 27974   0.202E+02    0.342E+02
DAV:   7    -0.332740913004E+03    0.83765E+02   -0.13731E+02 25280   0.186E+02    0.104E+02
DAV:   8    -0.334981394399E+03   -0.22405E+01   -0.56703E+01 28032   0.844E+01    0.879E+01
DAV:   9    -0.334404220173E+03    0.57717E+00   -0.27203E+01 26448   0.939E+01    0.489E+01
DAV:  10    -0.336009248452E+03   -0.16050E+01   -0.12651E+01 27636   0.393E+01    0.405E+01
DAV:  11    -0.336328225760E+03   -0.31898E+00   -0.24483E+00 28032   0.207E+01    0.467E+01
DAV:  12    -0.336404697367E+03   -0.76472E-01   -0.62869E-01 28020   0.101E+01    0.517E+01
DAV:  13    -0.336253594345E+03    0.15110E+00   -0.47393E-01 26464   0.135E+01    0.501E+01
DAV:  14    -0.336225944852E+03    0.27649E-01   -0.47326E-01 27948   0.851E+00    0.457E+01
DAV:  15    -0.336244757620E+03   -0.18813E-01   -0.18810E-01 26408   0.567E+00    0.436E+01
DAV:  16    -0.336254558168E+03   -0.98005E-02   -0.10805E-01 27796   0.338E+00    0.477E+01
DAV:  17    -0.336276196411E+03   -0.21638E-01   -0.68712E-02 26808   0.385E+00    0.572E+01
DAV:  18    -0.336282869355E+03   -0.66729E-02   -0.58548E-02 27956   0.213E+00    0.580E+01
DAV:  19    -0.336288159037E+03   -0.52897E-02   -0.37901E-02 28016   0.181E+00    0.577E+01
DAV:  20    -0.336290035539E+03   -0.18765E-02   -0.26341E-02 27888   0.164E+00    0.545E+01
DAV:  21    -0.336292106019E+03   -0.20705E-02   -0.19275E-02 27480   0.145E+00    0.515E+01
DAV:  22    -0.336285768306E+03    0.63377E-02   -0.15761E-02 27048   0.170E+00    0.440E+01
DAV:  23    -0.336279028475E+03    0.67398E-02   -0.14317E-02 26896   0.153E+00    0.361E+01
DAV:  24    -0.336277023061E+03    0.20054E-02   -0.10813E-02 27984   0.941E-01    0.334E+01
DAV:  25    -0.336276885437E+03    0.13762E-03   -0.67950E-03 28024   0.769E-01    0.326E+01
DAV:  26    -0.336275920754E+03    0.96468E-03   -0.48810E-03 27744   0.637E-01    0.312E+01
DAV:  27    -0.336265685394E+03    0.10235E-01   -0.52407E-03 27192   0.911E-01    0.271E+01
DAV:  28    -0.336260646336E+03    0.50391E-02   -0.48301E-03 27462   0.640E-01    0.237E+01
DAV:  29    -0.336253079858E+03    0.75665E-02   -0.37526E-03 27328   0.774E-01    0.183E+01
DAV:  30    -0.336246532775E+03    0.65471E-02   -0.58722E-03 27868   0.797E-01    0.120E+01
DAV:  31    -0.336242940697E+03    0.35921E-02   -0.63113E-03 27744   0.718E-01    0.713E+00
DAV:  32    -0.336241325977E+03    0.16147E-02   -0.24179E-03 27944   0.556E-01    0.471E+00
DAV:  33    -0.336240662856E+03    0.66312E-03   -0.16845E-03 27928   0.448E-01    0.317E+00
DAV:  34    -0.336240191165E+03    0.47169E-03   -0.11168E-03 27920   0.384E-01    0.194E+00
DAV:  35    -0.336239981159E+03    0.21001E-03   -0.93146E-04 27600   0.360E-01    0.112E+00
DAV:  36    -0.336239964071E+03    0.17088E-04   -0.40042E-04 27216   0.239E-01    0.995E-01
DAV:  37    -0.336239936314E+03    0.27757E-04   -0.19422E-04 25560   0.185E-01    0.700E-01
DAV:  38    -0.336239917941E+03    0.18374E-04   -0.16145E-04 24384   0.158E-01    0.188E-01
DAV:  39    -0.336239922926E+03   -0.49855E-05   -0.10959E-04 23880   0.122E-01    0.144E-01
DAV:  40    -0.336239925475E+03   -0.25492E-05   -0.48132E-05 16024   0.809E-02
   1 F= -.33623993E+03 E0= -.33623993E+03  d E =-.598829E-45  mag=    28.0000

Gd3Sb5O12, as DFT relaxed it:
I-43m; a 10.826, b 10.826, c 10.826, α 90.0, β 90.0, γ 90.0
Gd 12d 0.250 0.000 0.500
Sb 12e 0.000 0.721 0.000
Sb 8c 0.243 0.757 0.243
O 24g 0.393 0.900 0.100
O 24g 0.662 0.139 0.861
Gd has 8 O at 2.27–2.61 Å; Sb has 3 or 4 O at 1.96–2.22 Å.

The relaxation of Gd3Sb5O12 on the coarser k-mesh, printed by the script:
step   energy/eV  volume/Å³  force/(eV/Å)  pressure/GPa  cycles
   1  -729.81653    642.181        0.0846         -1.04      37
   2  -729.82633    629.423        0.0877         0.328      21
   3  -729.84691    634.407        0.0127         0.085      20

VASP's OSZICAR for Gd3Sb5O12, on the final 3×3×3 k-mesh:
       N       E                     dE             d eps       ncg     rms          rms(c)
DAV:   1     0.114826615965E+05    0.11483E+05   -0.66872E+04  7068   0.139E+04
DAV:   2     0.497140575180E+04   -0.65113E+04   -0.50626E+04  4568   0.234E+03
DAV:   3     0.138468240113E+04   -0.35867E+04   -0.32531E+04  5800   0.647E+02
DAV:   4    -0.217455507090E+02   -0.14064E+04   -0.12591E+04  8252   0.543E+02
DAV:   5    -0.542244191877E+03   -0.52050E+03   -0.43122E+03  8672   0.459E+02
DAV:   6    -0.752392562189E+03   -0.21015E+03   -0.19250E+03  8752   0.365E+02    0.155E+03
DAV:   7    -0.722684341570E+03    0.29708E+02   -0.84716E+02  8488   0.268E+02    0.370E+02
DAV:   8    -0.729027805435E+03   -0.63435E+01   -0.16597E+02  7520   0.160E+02    0.294E+02
DAV:   9    -0.726537722122E+03    0.24901E+01   -0.79584E+01  8712   0.601E+01    0.128E+02
DAV:  10    -0.728983614054E+03   -0.24459E+01   -0.25817E+01  8232   0.291E+01    0.731E+01
DAV:  11    -0.729413996058E+03   -0.43038E+00   -0.37254E+00  8592   0.106E+01    0.780E+01
DAV:  12    -0.729555403531E+03   -0.14141E+00   -0.11437E+00  8784   0.358E+00    0.893E+01
DAV:  13    -0.729750177325E+03   -0.19477E+00   -0.28191E+00  8168   0.193E+01    0.585E+01
DAV:  14    -0.730017645621E+03   -0.26747E+00   -0.19399E+00  8664   0.675E+00    0.831E+01
DAV:  15    -0.729797712175E+03    0.21993E+00   -0.59744E-01  8208   0.726E+00    0.507E+01
DAV:  16    -0.729812026744E+03   -0.14315E-01   -0.55772E-01  8808   0.292E+00    0.203E+01
DAV:  17    -0.729831306067E+03   -0.19279E-01   -0.16092E-01  8448   0.262E+00    0.149E+01
DAV:  18    -0.729836676939E+03   -0.53709E-02   -0.10319E-01  8704   0.116E+00    0.978E+00
DAV:  19    -0.729843180639E+03   -0.65037E-02   -0.60187E-02  8816   0.704E-01    0.835E+00
DAV:  20    -0.729845487604E+03   -0.23070E-02   -0.40250E-02  8800   0.554E-01    0.616E+00
DAV:  21    -0.729847905777E+03   -0.24182E-02   -0.32405E-02  8576   0.577E-01    0.137E+00
DAV:  22    -0.729849704911E+03   -0.17991E-02   -0.17511E-02  8832   0.350E-01    0.924E-01
DAV:  23    -0.729850790768E+03   -0.10859E-02   -0.11511E-02  8832   0.293E-01    0.318E-01
DAV:  24    -0.729851560598E+03   -0.76983E-03   -0.75105E-03  8832   0.206E-01    0.812E-02
DAV:  25    -0.729852058423E+03   -0.49783E-03   -0.49920E-03  8832   0.159E-01    0.191E-01
DAV:  26    -0.729852396063E+03   -0.33764E-03   -0.33939E-03  8640   0.123E-01    0.179E-01
DAV:  27    -0.729852621720E+03   -0.22566E-03   -0.22938E-03  8688   0.102E-01    0.775E-02
DAV:  28    -0.729852773870E+03   -0.15215E-03   -0.15522E-03  8208   0.896E-02    0.255E-02
DAV:  29    -0.729852877276E+03   -0.10341E-03   -0.10540E-03  7368   0.731E-02    0.218E-02
DAV:  30    -0.729852945917E+03   -0.68641E-04   -0.69324E-04  5880   0.633E-02    0.257E-02
DAV:  31    -0.729852993549E+03   -0.47632E-04   -0.46788E-04  5456   0.592E-02    0.369E-02
DAV:  32    -0.729853021662E+03   -0.28113E-04   -0.30993E-04  4872   0.499E-02    0.342E-02
DAV:  33    -0.729853040384E+03   -0.18722E-04   -0.20582E-04  4280   0.500E-02    0.212E-02
DAV:  34    -0.729853053242E+03   -0.12858E-04   -0.13870E-04  3960   0.401E-02    0.911E-03
DAV:  35    -0.729853061620E+03   -0.83774E-05   -0.91158E-05  3552   0.407E-02
   1 F= -.72985306E+03 E0= -.72985306E+03  d E =-.475147E-28  mag=    42.0000

MnO2, as DFT relaxed it:
Pnnm; a 4.321, b 4.447, c 2.858, α 90.0, β 90.0, γ 90.0
Mn 2a 0.000 0.000 0.000
O 4g 0.787 0.178 0.500
Mn has 6 O at 1.87–1.89 Å.

The relaxation of MnO2 on the coarser k-mesh, printed by the script:
step  energy/eV  volume/Å³  force/(eV/Å)  pressure/GPa  cycles
   1   -67.5598     55.299        0.0759        -1.624      18
   2  -67.56254     54.876         0.003         0.195      11
   3  -67.56263     54.906        0.0016        -0.004      12

VASP's OSZICAR for MnO2, on the final 8×5×5 k-mesh:
       N       E                     dE             d eps       ncg     rms          rms(c)
DAV:   1     0.628294849744E+03    0.62829E+03   -0.35501E+04 12976   0.230E+03
DAV:   2    -0.749065768650E+02   -0.70320E+03   -0.65644E+03 13728   0.842E+02
DAV:   3    -0.106799369025E+03   -0.31893E+02   -0.31614E+02 14352   0.183E+02
DAV:   4    -0.107368578894E+03   -0.56921E+00   -0.56889E+00 11952   0.254E+01
DAV:   5    -0.107417504081E+03   -0.48925E-01   -0.48921E-01 13856   0.732E+00
DAV:   6    -0.107418923739E+03   -0.14197E-02   -0.14196E-02 13536   0.135E+00    0.389E+01
DAV:   7    -0.695353084287E+02    0.37884E+02   -0.23902E+01 12304   0.134E+02    0.142E+01
DAV:   8    -0.681470647878E+02    0.13882E+01   -0.24189E+01 17104   0.104E+02    0.105E+01
DAV:   9    -0.676821560323E+02    0.46491E+00   -0.66171E+00 15376   0.613E+01    0.452E+00
DAV:  10    -0.675269292758E+02    0.15523E+00   -0.47482E-01 13760   0.730E+00    0.228E+00
DAV:  11    -0.675490826820E+02   -0.22153E-01   -0.28136E-01 14240   0.524E+00    0.883E-01
DAV:  12    -0.675626221617E+02   -0.13539E-01   -0.15262E-02 14592   0.317E+00    0.368E-01
DAV:  13    -0.675629074368E+02   -0.28528E-03   -0.12261E-02 17008   0.158E+00    0.210E-01
DAV:  14    -0.675635558910E+02   -0.64845E-03   -0.59607E-04 14800   0.478E-01    0.178E-01
DAV:  15    -0.675632178058E+02    0.33809E-03   -0.17708E-03 16864   0.889E-01    0.252E-02
DAV:  16    -0.675632136732E+02    0.41326E-05   -0.78200E-05 14720   0.805E-02    0.219E-02
DAV:  17    -0.675632036927E+02    0.99805E-05   -0.18080E-05 11040   0.116E-01    0.430E-03
DAV:  18    -0.675632033994E+02    0.29326E-06   -0.12917E-06  7008   0.198E-02
   1 F= -.67563203E+02 E0= -.67563203E+02  d E =-.282157E-12  mag=     6.0000

The lowest states of the two searches for Gd3Mn2Sb3O14, in the potential:
group  atoms  Å³/atom  meV/atom
Cm        22    12.42       0.0
C2        22    12.42       0.0
R-3m      22    12.41       0.1
R-3m      22    12.41       0.1
P1        44    12.47      15.5
Pm        44    12.43      24.9
P2        44    12.42      25.0
P1        44    12.51      30.0
P1        44    12.51      30.0
C2/m      22    12.50      33.2
C2/m      22    12.50      33.2
Cm        44    12.50      33.6

The lowest of them:
Cm; a 12.307, b 7.391, c 7.179, α 90.0, β 123.2, γ 90.0
Gd 4b 0.750 0.250 0.498
Gd 2a 0.997 0.500 0.002
Mn 2a 0.012 0.500 0.525
Mn 2a 0.499 0.500 0.999
Sb 4b 0.248 0.250 0.998
Sb 2a 0.499 0.500 0.497
O 2a 0.816 0.500 0.073
O 4b 0.117 0.202 0.677
O 4b 0.878 0.198 0.316
O 2a 0.177 0.500 0.913
O 4b 0.867 0.225 0.903
O 2a 0.595 0.500 0.357
O 4b 0.129 0.773 0.093
O 2a 0.405 0.500 0.642
O 2a 0.883 0.500 0.619
O 2a 0.117 0.500 0.384
Gd has 8 O at 2.30–2.63 Å; Mn has 3 or 6 O at 2.04–2.38 Å; Sb has 6 O at 1.93–1.99 Å.

The lowest states of the two searches for Gd2MnSbO7, in the potential:
group  atoms  Å³/atom  meV/atom
P4322     44    12.28       0.0
P-1       22    12.43       1.2
P-1       22    12.43       1.2
Pnma      44    12.31       4.1
Pnma      44    12.31       4.1
P-1       22    12.39       8.6
P-1       22    12.39       8.6
P1        44    12.32       8.8
P1        44    12.32       8.8
Pm        44    12.34      11.3
P-1       44    12.32      19.2
P1        44    12.39      25.1

The lowest of them:
P4322; a 7.293, b 7.293, c 10.160, α 90.0, β 90.0, γ 90.0
Gd 4b 0.754 0.500 0.750
Gd 4a 0.000 0.242 0.000
Mn 4a 0.000 0.236 0.500
Sb 4b 0.763 0.500 0.250
O 4c 0.252 0.252 0.125
O 8d 0.265 0.247 0.411
O 8d 0.965 0.559 0.127
O 4c 0.446 0.446 0.625
O 4c 0.963 0.963 0.125
Gd has 8 O at 2.21–2.66 Å; Mn has 6 O at 1.95–2.13 Å; Sb has 6 O at 1.94–2.02 Å.

The lowest states of the two searches for Gd2MnSbO6, in the potential:
group  atoms  Å³/atom  meV/atom
P21       20    13.01       0.0
P1        20    13.02       2.7
P1        20    13.55       3.5
P1        20    13.51       8.3
P1        20    13.51       8.3
P1        20    13.55      12.0
P1        20    13.55      12.0
P1        20    13.07      16.6
P1        20    13.89      16.7
P1        20    14.07      16.9
P1        20    13.59      18.6
P1        20    13.41      22.0

The lowest of them:
P21; a 6.494, b 5.710, c 7.249, α 90.0, β 104.5, γ 90.0
Gd 2a 0.144 0.516 0.692
Gd 2a 0.149 0.459 0.186
Mn 2a 0.356 0.012 0.036
Sb 2a 0.376 0.988 0.545
O 2a 0.174 0.241 0.462
O 2a 0.173 0.754 0.412
O 2a 0.487 0.042 0.301
O 2a 0.923 0.578 0.917
O 2a 0.795 0.418 0.217
O 2a 0.368 0.405 0.985
Gd has 6 or 8 O at 2.23–2.51 Å; Mn has 5 O at 1.90–2.28 Å; Sb has 4 O at 1.95–2.31 Å.

The lowest states of the two searches for GdMnSbO4, in the potential:
group  atoms  Å³/atom  meV/atom
P21/c     28    14.41       0.0
P21/c     28    14.41       0.0
Pna21     28    14.31       6.1
Pna21     28    14.31       6.1
P21/c     28    14.33       9.9
P-1       14    14.46      30.5
Pca21     28    14.39      31.4
Pca21     28    14.39      31.4
P1        28    14.90      39.3
P1        28    14.48      47.1
P1        28    14.97      48.5
P1        28    14.26      49.1

The lowest of them:
P21/c; a 5.492, b 13.476, c 5.463, α 90.0, β 93.8, γ 90.0
Gd 4e 0.221 0.482 0.267
Mn 4e 0.272 0.183 0.237
Sb 4e 0.276 0.667 0.693
O 4e 0.000 0.609 0.457
O 4e 0.338 0.174 0.606
O 4e 0.205 0.551 0.889
O 4e 0.482 0.600 0.460
Gd has 7 O at 2.26–2.48 Å; Mn has 4 O at 2.03–2.11 Å; Sb has 4 O at 1.95–2.32 Å.

The lowest states of the two searches for GdMnSbO6, in the potential:
group  atoms  Å³/atom  meV/atom
P-31c     18    12.18       0.0
P-31c     18    12.19       0.0
P312       9    12.19       1.0
P312       9    12.19       1.0
C2/m      18    12.19       3.8
C2/m      18    12.19       3.8
P312      27    12.23       7.4
P6322     18    12.24       9.3
P6322     18    12.24       9.3
P-6c2     18    12.25      10.3
P-6c2     18    12.25      10.3
C2/c      18    12.21      21.7

The lowest of them:
P-31c; a 5.071, b 5.071, c 9.847, α 90.0, β 90.0, γ 120.0
Gd 2b 0.000 0.000 0.000
Mn 2c 0.333 0.667 0.250
Sb 2d 0.667 0.333 0.250
O 12i 0.372 0.361 0.641
Gd has 6 O at 2.32 Å; Mn has 6 O at 1.90 Å; Sb has 6 O at 1.97 Å.

The lowest states of the two searches for GdMnSb2O7, in the potential:
group  atoms  Å³/atom  meV/atom
P1        44    12.63       0.0
P1        22    12.64       0.1
P1        22    12.61       0.4
P1        44    12.71       2.6
P1        44    12.66       2.7
Cc        44    12.61       2.7
C2        44    12.61       4.7
P1        44    12.66      13.9
Cm        22    12.59      15.7
P1        22    12.55      16.5
P1        44    12.78      17.8
P1        44    12.65      18.9

The lowest of them:
P1; a 7.366, b 7.389, c 12.483, α 106.4, β 90.7, γ 119.9
Gd 0.404 0.407 0.980
Gd 0.432 0.936 0.007
Gd 0.417 0.903 0.476
Gd 0.430 0.427 0.501
Mn 0.141 0.438 0.747
Mn 0.933 0.945 0.016
Mn 0.105 0.886 0.249
Mn 0.917 0.405 0.504
Sb 0.162 0.410 0.252
Sb 0.973 0.959 0.514
Sb 0.664 0.911 0.754
Sb 0.669 0.412 0.746
Sb 0.166 0.918 0.754
Sb 0.945 0.475 0.996
Sb 0.663 0.411 0.255
Sb 0.665 0.912 0.247
O 0.202 0.543 0.919
O 0.589 0.771 0.083
O 0.956 0.998 0.729
O 0.739 0.065 0.409
O 0.730 0.478 0.418
O 0.961 0.593 0.714
O 0.562 0.810 0.591
O 0.184 0.506 0.418
O 0.373 0.833 0.783
O 0.154 0.324 0.090
O 0.108 0.799 0.081
O 0.389 0.237 0.786
O 0.560 0.592 0.719
O 0.777 0.228 0.771
O 0.207 0.030 0.419
O 0.589 0.268 0.583
O 0.958 0.504 0.233
O 0.765 0.571 0.911
O 0.723 0.976 0.917
O 0.960 0.090 0.222
O 0.566 0.318 0.090
O 0.185 0.006 0.917
O 0.381 0.347 0.291
O 0.164 0.867 0.592
O 0.118 0.289 0.583
O 0.377 0.729 0.278
O 0.562 0.093 0.212
O 0.770 0.723 0.269
Gd has 7 or 8 O at 2.23–2.64 Å; Mn has 3 to 7 O at 2.00–2.49 Å; Sb has 3 or 6 O at 1.93–2.16 Å.

The lowest states of the two searches for Gd2Mn3Sb2O11, in the potential:
group  atoms  Å³/atom  meV/atom
P-1       36    13.13       0.0
P-1       36    13.12       0.0
P1        18    12.86       0.9
P1        36    12.92       9.6
P1        18    12.92       9.6
P1        36    13.06       9.7
P-1       36    12.91      12.5
P-1       36    13.03      15.4
P1        36    12.89      16.3
P1        36    13.10      18.0
P1        36    13.17      18.9
P1        36    12.99      23.9

The lowest of them:
P-1; a 6.281, b 7.343, c 11.402, α 71.6, β 78.0, γ 72.7
Gd 2i 0.085 0.429 0.846
Gd 2i 0.032 0.948 0.845
Mn 2i 0.714 0.245 0.405
Mn 2i 0.666 0.391 0.706
Mn 2i 0.289 0.247 0.606
Sb 1e 0.500 0.500 0.000
Sb 1d 0.500 0.000 0.000
Sb 2i 0.669 0.853 0.697
O 2i 0.015 0.733 0.265
O 2i 0.188 0.624 0.957
O 2i 0.347 0.453 0.676
O 2i 0.656 0.595 0.831
O 2i 0.518 0.712 0.067
O 2i 0.685 0.694 0.584
O 2i 0.805 0.927 0.044
O 2i 0.013 0.237 0.281
O 2i 0.343 0.932 0.699
O 2i 0.650 0.980 0.834
O 2i 0.679 0.114 0.587
Gd has 7 or 8 O at 2.25–2.67 Å; Mn has 4 or 5 O at 1.99–2.36 Å; Sb has 6 O at 1.94–2.04 Å.

The lowest states of the two searches for Gd4Mn3Sb4O19, in the potential:
group  atoms  Å³/atom  meV/atom
P1        30    12.51       0.0
P1        30    12.63       9.9
P1        60    12.68      14.9
P1        30    12.70      18.2
P1        60    12.73      18.2
P1        30    12.68      19.7
P1        60    12.87      71.7
P1        60    12.81      71.8
P1        60    12.98      73.2
P1        60    12.82      76.5
P1        60    13.01      80.1
P1        60    13.04      80.7

The lowest of them:
P1; a 5.272, b 6.181, c 12.920, α 79.7, β 89.0, γ 65.2
Gd 0.569 0.140 0.058
Gd 0.473 0.279 0.467
Gd 0.682 0.948 0.749
Gd 0.047 0.206 0.265
Mn 0.389 0.503 0.776
Mn 0.816 0.582 0.011
Mn 0.166 0.840 0.533
Sb 0.126 0.036 0.901
Sb 0.301 0.668 0.171
Sb 0.751 0.750 0.361
Sb 0.927 0.387 0.632
O 0.963 0.952 0.166
O 0.159 0.539 0.306
O 0.490 0.876 0.227
O 0.385 0.797 0.825
O 0.862 0.224 0.772
O 0.993 0.616 0.702
O 0.321 0.177 0.632
O 0.857 0.126 0.582
O 0.001 0.575 0.498
O 0.851 0.005 0.376
O 0.714 0.456 0.369
O 0.397 0.962 0.421
O 0.660 0.419 0.157
O 0.853 0.278 0.970
O 0.177 0.447 0.111
O 0.360 0.214 0.879
O 0.385 0.846 0.033
O 0.893 0.857 0.926
O 0.523 0.573 0.616
Gd has 7 or 8 O at 2.20–2.64 Å; Mn has 5 O at 1.97–2.42 Å; Sb has 6 O at 1.89–2.18 Å.
